# A molecule's splitting by DFT for F1-1: BaCaPb4Br2O5

Its self-consistent runs, the preliminary ones and those for corrections included. Energies and band edges depend on the cutoff and k-points, and different programs and functionals share no zero. A gap that is reported also takes in k-points off these meshes
| Program | Functional | Cutoff (eV) | Cell | Å³/atom | k-points | Energy (eV) | Band edges on its mesh (eV) | Pressure (GPa) | Largest force (eV/Å) |
| --- | --- | --- | --- | --- | --- | --- | --- | --- | --- |
| Our DFT code | r2scan | 500 | Ba4Ca4Pb16O20Br8 | 23.042 | 6 | −255635.60014 | 6.2750 9.2221 | 0.727 | 0.0762 |
| Our DFT code | r2scan | 500 | Ba4Ca4Pb16O20Br8 | 23.042 | 6 | −255635.60643 | 6.2835 9.2434 | 0.835 | 0.0013 |
| Our DFT code | r2scan | 500 | Ba4Ca4Pb16O20Br8 | 23.042 | 15 | −255635.60696 | 6.2737 9.2489 | 0.835 | 0.0015 |
| Our DFT code | r2scan | 500 | Pb16Br8O20Ba4Ca4 | 44.788 | 4 | −255635.08623 | 0.7289 3.9194 | 0.069 | 0.0088 |
| Our DFT code | r2scan | 500 | H2 | 975.000 | 1 | −31.89127 | −10.8019 0.0807 | 0.000 | 0.0089 |
| Our DFT code | r2scan | 500 | Pb16Br8O20Ba4Ca4H2 | 43.129 | 4 | −255666.06944 | 0.9178 3.8436 | 0.068 | 0.1719 |
| Our DFT code | r2scan | 500 | Pb16Br8O20Ba4Ca4H2 | 43.129 | 4 | −255666.07819 | 0.8661 3.8769 | 0.070 | 0.1481 |
| Our DFT code | r2scan | 500 | Pb16Br8O20Ba4Ca4H2 | 43.129 | 4 | −255666.11175 | 1.1067 3.8534 | 0.100 | 0.8135 |
| Our DFT code | r2scan | 500 | Pb16Br8O20Ba4Ca4H2 | 43.129 | 4 | −255666.98186 | 0.7474 3.9371 | 0.068 | 0.1113 |
| Our DFT code | r2scan | 500 | Pb16Br8O20Ba4Ca4H2 | 43.129 | 4 | −255666.98246 | 0.7553 3.9508 | 0.060 | 0.0908 |
| Our DFT code | r2scan | 500 | Pb16Br8O20Ba4Ca4H2 | 43.129 | 4 | −255666.98473 | 0.7546 3.9497 | 0.065 | 0.0534 |
| Our DFT code | r2scan | 500 | Pb16Br8O20Ba4Ca4H2 | 43.129 | 4 | −255666.98785 | 0.7551 3.9492 | 0.066 | 0.0831 |
| Our DFT code | r2scan | 500 | Pb16Br8O20Ba4Ca4H2 | 43.129 | 4 | −255666.99047 | 0.7534 3.9453 | 0.073 | 0.0686 |
| Our DFT code | r2scan | 500 | Pb16Br8O20Ba4Ca4H2 | 43.129 | 4 | −255666.99184 | 0.7542 3.9465 | 0.076 | 0.0862 |
| Our DFT code | r2scan | 500 | Pb16Br8O20Ba4Ca4H2 | 43.129 | 4 | −255666.99074 | 0.7543 3.9471 | 0.079 | 0.1039 |
| Our DFT code | r2scan | 500 | Pb16Br8O20Ba4Ca4H2 | 43.129 | 4 | −255666.96141 | 0.7519 3.9431 | 0.105 | 0.3475 |
| Our DFT code | r2scan | 500 | Pb16Br8O20Ba4Ca4H2 | 43.129 | 4 | −255666.99601 | 0.7514 3.9446 | 0.076 | 0.0840 |
| Our DFT code | r2scan | 500 | Pb16Br8O20Ba4Ca4H2 | 43.129 | 4 | −255666.99565 | 0.7524 3.9450 | 0.078 | 0.0888 |
| Our DFT code | r2scan | 500 | Pb16Br8O20Ba4Ca4H2 | 43.129 | 4 | −255666.97329 | 0.7620 3.9531 | 0.080 | 0.0845 |
| Our DFT code | r2scan | 500 | Pb16Br8O20Ba4Ca4H2 | 43.129 | 4 | −255666.52162 | 0.7049 3.8572 | 0.138 | 0.1249 |
| Our DFT code | r2scan | 500 | Pb16Br8O20Ba4Ca4H2 | 43.129 | 6 | −255666.08094 | 0.8653 3.8821 | 0.069 | 0.1482 |
| Our DFT code | r2scan | 500 | Pb16Br8O20Ba4Ca4 | 44.788 | 6 | −255635.08855 | 0.7589 3.9274 | 0.069 | 0.0088 |
| Our DFT code | r2scan | 500 | Pb16Br8O20Ba4Ca4 | 44.788 | 4 | −255635.08391 | 0.7357 3.9269 | 0.071 | 0.0403 |
| Our DFT code | r2scan | 500 | Pb16Br8O20Ba4Ca4H2 | 43.129 | 6 | −255666.52378 | 0.7298 3.8521 | 0.137 | 0.1250 |
